# Thermal conductivity of the lattice: Ge2Bi3Sb3F32, polymorph S7

The nominal charges in Ge2Bi3Sb3F32 are Ge +4, Bi +3, Sb +5 and F -1.

Thermal conductivity of the lattice of polymorph S7, from three-phonon and isotope scattering in the learned potential (phono3py, relaxation times, with the terms between branches)
| T (K) | Mean over directions (W/(m K)) | Share from coherence between branches |
| --- | --- | --- |
| 100 | 0.518 | 34% |
| 200 | 0.507 | 63% |
| 300 | 0.547 | 75% |
| 600 | 0.623 | 88% |
| 900 | 0.674 | 92% |

At 300 K, in W/(m K)
| Mean | Error bar | Along a | Along b | Along c | Mean with 30 nm grains |
| --- | --- | --- | --- | --- | --- |
| 0.55 | ±0.08 | 0.534 | 0.514 | 0.632 | 0.524 |

Sources of the error bar of S7, added in quadrature
| Source | Arithmetic | Change (W/(m K)) |
| --- | --- | --- |
| Mesh, carried on to an endless one | (0.547 − 0.518)/(∛(125/48) − 1) | 0.077 |
| Range of the constants | 0.525 − 0.518 | 0.007 |

Diffusivity κ/C and effusivity √(κC) of S7, from the mean conductivity and the harmonic heat capacity
| T (K) | κ (W/(m K)) | C (MJ/(m³ K)) | Diffusivity (mm²/s) | Effusivity (W √s/(m² K)) |
| --- | --- | --- | --- | --- |
| 100 | 0.518 | 1.21 | 0.426 | 790 |
| 300 | 0.547 | 2.34 | 0.234 | 1130 |
| 600 | 0.623 | 2.71 | 0.230 | 1300 |

The modes of S7 at 300 K, with medians weighted by the heat carried as particles
| Median frequency (THz) | Speed (km/s) | Lifetime (ps) | Mean free path (nm) |
| --- | --- | --- | --- |
| 0.9 | 1.41 | 1.4 | 1.8 |

Anharmonicity of S7
| T (K) | Width ÷ frequency, capped at 100%, mean by heat capacity | Heat capacity in overdamped modes | Anharmonic share of the rms force |
| --- | --- | --- | --- |
| 100 | 3.1% | 0.0% | 21% |
| 300 | 6.8% | 0.2% | 34% |
| 600 | 12.3% | 0.7% | 48% |

Limits and warnings
The bar is the mean's alone, and covers the mesh and the range of the third-order constants, but those constants weren't tested against DFT for S7. It doesn't cover the harmonic supercell's size, four-phonon scattering, the shift of frequencies with temperature or defects, which may matter more.
The formula for the coherence counts beating within one layer, chain or molecular unit as flow, even where no force joins that unit to the next. So it can overstate the conductivity across weak bonds, and with it the mean, which the bar doesn't cover.
With the force constants interpolated between the supercell's own wave vectors, S7 has imaginary modes down to 0.14i THz, which are left out of any sum that meets them. At q = (−1/16, 1/16, 1/16) in the conventional cell's reciprocal axes, interpolation gives 0.14i THz, and a supercell that holds that wave vector gives 0.20 THz. So that mode is an artefact of the interpolation.
In S7 48% of the rms force at 600 K isn't harmonic, so its values at that temperature and above are rough.
No separate long-range electric term is added to the phonons, so the splitting of longitudinal from transverse optical modes is missing at Γ and rough near it.
The values are for a perfect crystal, and assume that the phase survives at each temperature.

Wall time and hardware
The test of anharmonicity, the third-order constants and phono3py's three runs, in the learned potential, for S7 (40 atoms in the cell): 1,285 s on one H100 and 20 CPU cores, both shared with up to five other calculations.


